# A comparison of methods: K3AgSe2O6

The nominal charges in K3AgSe2O6 are K +1, Ag +1, Se +4 and O -2.

VASP's OUTCAR for polymorph F2, relaxed in r2SCAN+D3(BJ)
  FREE ENERGIE OF THE ION-ELECTRON SYSTEM (eV)
  ---------------------------------------------------
  free  energy   TOTEN  =      -379.92424540 eV
  energy  without entropy=     -379.92424540  energy(sigma->0) =     -379.92424540
 Edisp (eV)   -3.34677
  in kB      -2.01526    -2.00731    -2.12381    -0.03349     0.07920    -0.04378
  external pressure =       -2.05 kB  Pullay stress =        0.00 kB
 VOLUME and BASIS-vectors are now :
 -----------------------------------------------------------------------------
  energy-cutoff  :      600.00
  volume of cell :      627.64
      direct lattice vectors                 reciprocal lattice vectors
     5.790745713 -0.005525476 -0.001822605     0.172666287 -0.015980341 -0.024768174
     0.652547803  7.066670114 -0.010287158     0.000134487  0.141494512 -0.001671944
     2.216371927  0.179101714 15.335430207     0.000020611  0.000093017  0.065204409
  length of vectors
     5.790748636  7.096742278 15.495799482     0.175164152  0.141504454  0.065204478

VASP's OUTCAR for polymorph F2, relaxed in r2SCAN+D4
  FREE ENERGIE OF THE ION-ELECTRON SYSTEM (eV)
  ---------------------------------------------------
  free  energy   TOTEN  =      -378.82431123 eV
  energy  without entropy=     -378.82431123  energy(sigma->0) =     -378.82431123
  Edisp (eV):   -2.21757
  in kB      -2.05022    -2.07626    -2.27214    -0.08212     0.09797    -0.04836
  external pressure =       -2.13 kB  Pullay stress =        0.00 kB
 VOLUME and BASIS-vectors are now :
 -----------------------------------------------------------------------------
  energy-cutoff  :      600.00
  volume of cell :      634.24
      direct lattice vectors                 reciprocal lattice vectors
     5.807667163 -0.016355163 -0.001631193     0.172135395 -0.015564410 -0.024742906
     0.641273743  7.109730793 -0.011027647     0.000395523  0.140614059 -0.001655775
     2.222991255  0.174562423 15.355452549     0.000018570  0.000099330  0.065119629
  length of vectors
     5.807690421  7.138601093 15.516510082     0.174599703  0.140624363  0.065119708

VASP's OUTCAR for polymorph F1, relaxed in r2SCAN+D3(BJ)
  FREE ENERGIE OF THE ION-ELECTRON SYSTEM (eV)
  ---------------------------------------------------
  free  energy   TOTEN  =      -253.25997566 eV
  energy  without entropy=     -253.25997566  energy(sigma->0) =     -253.25997566
 Edisp (eV)   -2.18851
  in kB      -1.91602    -2.02580    -1.70660    -0.02527     0.07981    -0.02178
  external pressure =       -1.88 kB  Pullay stress =        0.00 kB
 VOLUME and BASIS-vectors are now :
 -----------------------------------------------------------------------------
  energy-cutoff  :      600.00
  volume of cell :      425.47
      direct lattice vectors                 reciprocal lattice vectors
     5.627610153 -0.006121912  0.001840020     0.177698236  0.003728661  0.003493046
    -0.146518941  7.003223160 -0.021896865     0.000153613  0.142811271  0.005329319
    -0.203788569 -0.402694425 10.796990426    -0.000029972  0.000288993  0.092628615
  length of vectors
     5.627613784  7.004789925 10.806419150     0.177771672  0.142910757  0.092629071

VASP's OUTCAR for polymorph F1, relaxed in r2SCAN+D4
  FREE ENERGIE OF THE ION-ELECTRON SYSTEM (eV)
  ---------------------------------------------------
  free  energy   TOTEN  =      -252.53346315 eV
  energy  without entropy=     -252.53346315  energy(sigma->0) =     -252.53346315
  Edisp (eV):   -1.44021
  in kB      -1.69793    -1.78577    -1.42896    -0.00810     0.06695     0.00727
  external pressure =       -1.64 kB  Pullay stress =        0.00 kB
 VOLUME and BASIS-vectors are now :
 -----------------------------------------------------------------------------
  energy-cutoff  :      600.00
  volume of cell :      430.69
      direct lattice vectors                 reciprocal lattice vectors
     5.649857346 -0.019767400  0.001305400     0.177009298  0.004142000  0.003519195
    -0.164011439  7.048460349 -0.046366994     0.000495215  0.141924721  0.005813344
    -0.204743845 -0.442439858 10.818995487    -0.000019235  0.000607747  0.092454512
  length of vectors
     5.649892077  7.050520757 10.829973980     0.177092723  0.142044594  0.092456512

VASP's OUTCAR for polymorph S28, relaxed in r2SCAN+D3(BJ)
  FREE ENERGIE OF THE ION-ELECTRON SYSTEM (eV)
  ---------------------------------------------------
  free  energy   TOTEN  =      -379.80302914 eV
  energy  without entropy=     -379.80302914  energy(sigma->0) =     -379.80302914
 Edisp (eV)   -3.27669
  in kB      -2.26103    -2.13122    -2.31772    -0.01122     0.06734    -0.00159
  external pressure =       -2.24 kB  Pullay stress =        0.00 kB
 VOLUME and BASIS-vectors are now :
 -----------------------------------------------------------------------------
  energy-cutoff  :      600.00
  volume of cell :      640.35
      direct lattice vectors                 reciprocal lattice vectors
     6.053255207 -0.004240319 -0.002882395     0.165215740  0.002279228  0.028925281
    -0.095451784  6.843529346  0.005952244     0.000104636  0.146120731  0.004784426
    -2.699504962 -0.504233665 15.458794615     0.000030765 -0.000055837  0.064691648
  length of vectors
     6.053257378  6.844197571 15.700825124     0.167744173  0.146199075  0.064691679

VASP's OUTCAR for polymorph S28, relaxed in r2SCAN+D4
  FREE ENERGIE OF THE ION-ELECTRON SYSTEM (eV)
  ---------------------------------------------------
  free  energy   TOTEN  =      -378.73640817 eV
  energy  without entropy=     -378.73640817  energy(sigma->0) =     -378.73640817
  Edisp (eV):   -2.18522
  in kB      -2.26541    -2.07066    -2.37732     0.01912     0.11731    -0.04317
  external pressure =       -2.24 kB  Pullay stress =        0.00 kB
 VOLUME and BASIS-vectors are now :
 -----------------------------------------------------------------------------
  energy-cutoff  :      600.00
  volume of cell :      646.40
      direct lattice vectors                 reciprocal lattice vectors
     6.067409521 -0.002391413 -0.005115873     0.164840238  0.002197614  0.028923923
    -0.093574197  6.877675489  0.010728669     0.000061246  0.145391504  0.004674477
    -2.711662800 -0.496933573 15.491785272     0.000054393 -0.000099964  0.064556654
  length of vectors
     6.067412149  6.878320389 15.735166635     0.167373017  0.145466641  0.064556754

VASP's OUTCAR for polymorph S28, relaxed in r2SCAN+rVV10
  FREE ENERGIE OF THE ION-ELECTRON SYSTEM (eV)
  ---------------------------------------------------
  free  energy   TOTEN  =      -367.86347356 eV
  energy  without entropy=     -367.86347356  energy(sigma->0) =     -367.86347356
  in kB      -1.71545    -1.64621    -1.58181    -0.01516    -0.05353    -0.09535
  external pressure =       -1.65 kB  Pullay stress =        0.00 kB
 VOLUME and BASIS-vectors are now :
 -----------------------------------------------------------------------------
  energy-cutoff  :      600.00
  volume of cell :      637.68
      direct lattice vectors                 reciprocal lattice vectors
     6.045542671  0.001789951  0.015091048     0.165337320  0.002254541  0.029298123
    -0.092559101  6.832476925 -0.003434513    -0.000055437  0.146361493  0.004848254
    -2.727462619 -0.512195747 15.431232015    -0.000161705  0.000030371  0.064776067
  length of vectors
     6.045561772  6.833104705 15.678785614     0.167928236  0.146441781  0.064776276

VASP's OUTCAR for polymorph F3, relaxed in r2SCAN+D3(BJ)
  FREE ENERGIE OF THE ION-ELECTRON SYSTEM (eV)
  ---------------------------------------------------
  free  energy   TOTEN  =      -253.23551553 eV
  energy  without entropy=     -253.23551553  energy(sigma->0) =     -253.23551553
 Edisp (eV)   -2.24828
  in kB      -1.69502    -1.74106    -1.60696     0.00000     0.00000    -0.02531
  external pressure =       -1.68 kB  Pullay stress =        0.00 kB
 VOLUME and BASIS-vectors are now :
 -----------------------------------------------------------------------------
  energy-cutoff  :      600.00
  volume of cell :      413.97
      direct lattice vectors                 reciprocal lattice vectors
     3.790077068 -3.633321887  0.004754440     0.131885826 -0.137615112  0.029984006
     3.790077068  3.633321887  0.004754440     0.131885826  0.137615112  0.029984006
    -3.416258674 -0.000000000 15.026547684    -0.000083458  0.000000000  0.066529911
  length of vectors
     5.250308059  5.250308059 15.409995413     0.192952924  0.192952924  0.066529964

VASP's OUTCAR for polymorph F3, relaxed in r2SCAN+D4
  FREE ENERGIE OF THE ION-ELECTRON SYSTEM (eV)
  ---------------------------------------------------
  free  energy   TOTEN  =      -252.49760700 eV
  energy  without entropy=     -252.49760700  energy(sigma->0) =     -252.49760700
  Edisp (eV):   -1.48799
  in kB      -1.49117    -1.47535    -1.26937     0.00000     0.00000     0.00878
  external pressure =       -1.41 kB  Pullay stress =        0.00 kB
 VOLUME and BASIS-vectors are now :
 -----------------------------------------------------------------------------
  energy-cutoff  :      600.00
  volume of cell :      418.74
      direct lattice vectors                 reciprocal lattice vectors
     3.793058461 -3.652300148  0.009677932     0.131744092 -0.136900030  0.029650504
     3.793058461  3.652300148  0.009677932     0.131744092  0.136900030  0.029650504
    -3.399491306 -0.000000000 15.104731120    -0.000168823  0.000000000  0.066166427
  length of vectors
     5.265613214  5.265613214 15.482552869     0.192294765  0.192294765  0.066166642

VASP's OUTCAR for polymorph S377, relaxed in r2SCAN+D3(BJ)
  FREE ENERGIE OF THE ION-ELECTRON SYSTEM (eV)
  ---------------------------------------------------
  free  energy   TOTEN  =      -252.96795215 eV
  energy  without entropy=     -252.96795215  energy(sigma->0) =     -252.96795215
 Edisp (eV)   -2.22896
  in kB      -1.79325    -1.63789    -1.67392    -0.12861    -0.02264    -0.03444
  external pressure =       -1.70 kB  Pullay stress =        0.00 kB
 VOLUME and BASIS-vectors are now :
 -----------------------------------------------------------------------------
  energy-cutoff  :      600.00
  volume of cell :      418.16
      direct lattice vectors                 reciprocal lattice vectors
     5.826633521 -0.002254588 -0.000192709     0.171627123  0.002906423  0.009319251
    -0.117307765  6.906622748  0.006398020     0.000056063  0.144788458  0.001143775
    -0.562844774 -0.081867995 10.391110759     0.000003148 -0.000089095  0.096235571
  length of vectors
     5.826633960  6.907621865 10.406665144     0.171904523  0.144792987  0.096235612

VASP's OUTCAR for polymorph S377, relaxed in r2SCAN+D4
  FREE ENERGIE OF THE ION-ELECTRON SYSTEM (eV)
  ---------------------------------------------------
  free  energy   TOTEN  =      -252.23179300 eV
  energy  without entropy=     -252.23179300  energy(sigma->0) =     -252.23179300
  Edisp (eV):   -1.46696
  in kB      -1.62619    -1.54987    -1.64931    -0.04894     0.00707     0.05974
  external pressure =       -1.61 kB  Pullay stress =        0.00 kB
 VOLUME and BASIS-vectors are now :
 -----------------------------------------------------------------------------
  energy-cutoff  :      600.00
  volume of cell :      424.00
      direct lattice vectors                 reciprocal lattice vectors
     5.851921236  0.032517454 -0.000372374     0.170874391  0.001844690  0.009290237
    -0.076674662  6.950786637  0.030105536    -0.000799331  0.143856983  0.000648333
    -0.566152461 -0.050120671 10.423137636     0.000008413 -0.000415442  0.095938860
  length of vectors
     5.852011592  6.951274719 10.438622460     0.171136696  0.143860664  0.095939760

VASP's OUTCAR for polymorph S39, relaxed in r2SCAN+D3(BJ)
  FREE ENERGIE OF THE ION-ELECTRON SYSTEM (eV)
  ---------------------------------------------------
  free  energy   TOTEN  =      -379.67571771 eV
  energy  without entropy=     -379.67571771  energy(sigma->0) =     -379.67571771
 Edisp (eV)   -3.33988
  in kB      -1.99266    -1.80048    -1.91680     0.00998     0.03480     0.06066
  external pressure =       -1.90 kB  Pullay stress =        0.00 kB
 VOLUME and BASIS-vectors are now :
 -----------------------------------------------------------------------------
  energy-cutoff  :      600.00
  volume of cell :      629.05
      direct lattice vectors                 reciprocal lattice vectors
     5.822019469  0.000343533  0.000336635     0.171759870  0.002223328  0.029494835
    -0.088831334  6.881638283 -0.001440213    -0.000008879  0.145315224  0.005273771
    -2.688761214 -0.569971811 15.700664492    -0.000003683  0.000013282  0.063691423
  length of vectors
     5.822019488  6.882211748 15.939421891     0.174288099  0.145410890  0.063691425

VASP's OUTCAR for polymorph S39, relaxed in r2SCAN+D4
  FREE ENERGIE OF THE ION-ELECTRON SYSTEM (eV)
  ---------------------------------------------------
  free  energy   TOTEN  =      -378.58260862 eV
  energy  without entropy=     -378.58260862  energy(sigma->0) =     -378.58260862
  Edisp (eV):   -2.22672
  in kB      -0.51422    -0.63264    -0.45866     0.01398    -0.05107     0.03713
  external pressure =       -0.54 kB  Pullay stress =        0.00 kB
 VOLUME and BASIS-vectors are now :
 -----------------------------------------------------------------------------
  energy-cutoff  :      600.00
  volume of cell :      633.17
      direct lattice vectors                 reciprocal lattice vectors
     5.830880060  0.002504392 -0.001182544     0.171505765  0.002141975  0.029522809
    -0.086413136  6.912374877  0.000481512    -0.000061074  0.144666952  0.005230806
    -2.697164947 -0.569168262 15.709835984     0.000012912 -0.000004273  0.063656450
  length of vectors
     5.830880718  6.912915008 15.949846329     0.174041408  0.144761501  0.063656452

VASP's OUTCAR for polymorph S39, relaxed in r2SCAN+rVV10
  FREE ENERGIE OF THE ION-ELECTRON SYSTEM (eV)
  ---------------------------------------------------
  free  energy   TOTEN  =      -367.74152776 eV
  energy  without entropy=     -367.74152776  energy(sigma->0) =     -367.74152776
  in kB      -1.89362    -1.66345    -1.83424    -0.09133     0.03809     0.00452
  external pressure =       -1.80 kB  Pullay stress =        0.00 kB
 VOLUME and BASIS-vectors are now :
 -----------------------------------------------------------------------------
  energy-cutoff  :      600.00
  volume of cell :      627.28
      direct lattice vectors                 reciprocal lattice vectors
     5.815098761 -0.023387884  0.005187196     0.171945828  0.001533799  0.029669888
    -0.061489297  6.873472962  0.001021408     0.000580455  0.145491270  0.005268838
    -2.702723918 -0.557485783 15.691908817    -0.000056877 -0.000009977  0.063716959
  length of vectors
     5.815148106  6.873748070 15.932718202     0.174493617  0.145587799  0.063716985

VASP's OUTCAR for polymorph S21, relaxed in r2SCAN+D3(BJ)
  FREE ENERGIE OF THE ION-ELECTRON SYSTEM (eV)
  ---------------------------------------------------
  free  energy   TOTEN  =      -253.16154486 eV
  energy  without entropy=     -253.16154486  energy(sigma->0) =     -253.16154486
 Edisp (eV)   -2.26607
  in kB      -2.28365    -2.10798    -2.21116     0.00000     0.00000    -0.05340
  external pressure =       -2.20 kB  Pullay stress =        0.00 kB
 VOLUME and BASIS-vectors are now :
 -----------------------------------------------------------------------------
  energy-cutoff  :      600.00
  volume of cell :      410.99
      direct lattice vectors                 reciprocal lattice vectors
     5.350996786  0.000000000 -0.003416326     0.186878256  0.000000000 -0.004406299
     0.000000000  7.286082937  0.000000000     0.000000000  0.137247957  0.000000000
     0.248547408  0.000000000 10.541296369     0.000060565  0.000000000  0.094863564
  length of vectors
     5.350997877  7.286082937 10.544226143     0.186930196  0.137247957  0.094863584

VASP's OUTCAR for polymorph S21, relaxed in r2SCAN+D4
  FREE ENERGIE OF THE ION-ELECTRON SYSTEM (eV)
  ---------------------------------------------------
  free  energy   TOTEN  =      -252.41477920 eV
  energy  without entropy=     -252.41477920  energy(sigma->0) =     -252.41477920
  Edisp (eV):   -1.49439
  in kB      -2.41878    -2.30386    -2.36664     0.00000     0.00000    -0.06706
  external pressure =       -2.36 kB  Pullay stress =        0.00 kB
 VOLUME and BASIS-vectors are now :
 -----------------------------------------------------------------------------
  energy-cutoff  :      600.00
  volume of cell :      416.51
      direct lattice vectors                 reciprocal lattice vectors
     5.370067202  0.000000000 -0.012370602     0.186207982  0.000000000 -0.004092191
     0.000000000  7.353350946  0.000000000    -0.000000000  0.135992421  0.000000000
     0.231792573  0.000000000 10.547313954     0.000218397 -0.000000000  0.094806069
  length of vectors
     5.370081451  7.353350946 10.549860636     0.186252943  0.135992421  0.094806321

VASP's OUTCAR for polymorph S22, relaxed in r2SCAN+D3(BJ)
  FREE ENERGIE OF THE ION-ELECTRON SYSTEM (eV)
  ---------------------------------------------------
  free  energy   TOTEN  =      -253.17249757 eV
  energy  without entropy=     -253.17249757  energy(sigma->0) =     -253.17249757
 Edisp (eV)   -2.22362
  in kB      -1.96713    -1.97341    -1.93813     0.00397     0.11244    -0.04542
  external pressure =       -1.96 kB  Pullay stress =        0.00 kB
 VOLUME and BASIS-vectors are now :
 -----------------------------------------------------------------------------
  energy-cutoff  :      600.00
  volume of cell :      418.43
      direct lattice vectors                 reciprocal lattice vectors
     5.419345046 -0.003425227 -0.001001891     0.184538188  0.020068813  0.007361371
    -0.764072169  7.026070831 -0.000598411     0.000091792  0.142337884  0.009891868
    -0.355368630 -0.763536766 10.990121174     0.000016828  0.000009580  0.090992017
  length of vectors
     5.419346221  7.067494461 11.022342703     0.185772145  0.142681221  0.090992019

VASP's OUTCAR for polymorph S22, relaxed in r2SCAN+D4
  FREE ENERGIE OF THE ION-ELECTRON SYSTEM (eV)
  ---------------------------------------------------
  free  energy   TOTEN  =      -252.44278003 eV
  energy  without entropy=     -252.44278003  energy(sigma->0) =     -252.44278003
  Edisp (eV):   -1.47293
  in kB      -2.24548    -2.14071    -2.02226     0.02278     0.02903    -0.11617
  external pressure =       -2.14 kB  Pullay stress =        0.00 kB
 VOLUME and BASIS-vectors are now :
 -----------------------------------------------------------------------------
  energy-cutoff  :      600.00
  volume of cell :      423.05
      direct lattice vectors                 reciprocal lattice vectors
     5.438219435 -0.001831806 -0.004957402     0.183897263  0.019910625  0.007503900
    -0.764653323  7.065401411 -0.007850079     0.000056824  0.141552070  0.010030730
    -0.364870297 -0.780188694 11.011966306     0.000082828  0.000109871  0.090820832
  length of vectors
     5.438222003  7.106662608 11.045597614     0.185124134  0.141907037  0.090820936

VASP's OUTCAR for polymorph S22, relaxed in r2SCAN+rVV10
  FREE ENERGIE OF THE ION-ELECTRON SYSTEM (eV)
  ---------------------------------------------------
  free  energy   TOTEN  =      -245.21982569 eV
  energy  without entropy=     -245.21982569  energy(sigma->0) =     -245.21982569
  in kB      -1.91468    -1.70131    -1.81088    -0.02080     0.19145     0.08792
  external pressure =       -1.81 kB  Pullay stress =        0.00 kB
 VOLUME and BASIS-vectors are now :
 -----------------------------------------------------------------------------
  energy-cutoff  :      600.00
  volume of cell :      416.74
      direct lattice vectors                 reciprocal lattice vectors
     5.407661908 -0.019348770  0.008587472     0.184979828  0.019331611  0.007647574
    -0.732947392  7.009043157  0.011034650     0.000494548  0.142708613  0.010117995
    -0.373302514 -0.778396849 10.997095215    -0.000144944 -0.000158292  0.090916979
  length of vectors
     5.407703342  7.047270367 11.030927413     0.186144388  0.143067700  0.090917233

VASP's OUTCAR for polymorph S25, relaxed in r2SCAN+D3(BJ)
  FREE ENERGIE OF THE ION-ELECTRON SYSTEM (eV)
  ---------------------------------------------------
  free  energy   TOTEN  =      -253.14575704 eV
  energy  without entropy=     -253.14575704  energy(sigma->0) =     -253.14575704
 Edisp (eV)   -2.24369
  in kB      -1.79265    -1.73160    -1.61670     0.09447     0.04606    -0.02131
  external pressure =       -1.71 kB  Pullay stress =        0.00 kB
 VOLUME and BASIS-vectors are now :
 -----------------------------------------------------------------------------
  energy-cutoff  :      600.00
  volume of cell :      415.03
      direct lattice vectors                 reciprocal lattice vectors
     5.345481384 -0.008641757 -0.004305818     0.187060221 -0.003899405 -0.009144191
     0.148692698  7.102408265  0.013049109     0.000220930  0.140807985 -0.008325846
     0.547858267  0.645545644 10.932104329     0.000073414 -0.000169611  0.091480034
  length of vectors
     5.345490103  7.103976560 10.964843042     0.187324179  0.141054093  0.091480220

VASP's OUTCAR for polymorph S25, relaxed in r2SCAN+D4
  FREE ENERGIE OF THE ION-ELECTRON SYSTEM (eV)
  ---------------------------------------------------
  free  energy   TOTEN  =      -252.41098965 eV
  energy  without entropy=     -252.41098965  energy(sigma->0) =     -252.41098965
  Edisp (eV):   -1.48850
  in kB      -1.32109    -1.36724    -1.19203     0.08260    -0.12618     0.04252
  external pressure =       -1.29 kB  Pullay stress =        0.00 kB
 VOLUME and BASIS-vectors are now :
 -----------------------------------------------------------------------------
  energy-cutoff  :      600.00
  volume of cell :      419.28
      direct lattice vectors                 reciprocal lattice vectors
     5.360925470 -0.025571746 -0.008140456     0.186505638 -0.003282918 -0.008995211
     0.126738480  7.143765739  0.020571058     0.000654929  0.139994942 -0.008462298
     0.539646364  0.659272361 10.948353228     0.000137442 -0.000265480  0.091347149
  length of vectors
     5.360992639  7.144919506 10.981452393     0.186751290  0.140251999  0.091347638

VASP's OUTCAR for polymorph S25, relaxed in r2SCAN+rVV10
  FREE ENERGIE OF THE ION-ELECTRON SYSTEM (eV)
  ---------------------------------------------------
  free  energy   TOTEN  =      -245.19102875 eV
  energy  without entropy=     -245.19102875  energy(sigma->0) =     -245.19102875
  in kB      -1.35014    -0.74902    -0.93344     0.02481     0.22390    -0.00871
  external pressure =       -1.01 kB  Pullay stress =        0.00 kB
 VOLUME and BASIS-vectors are now :
 -----------------------------------------------------------------------------
  energy-cutoff  :      600.00
  volume of cell :      412.26
      direct lattice vectors                 reciprocal lattice vectors
     5.338430026  0.034486430  0.009757599     0.187357133 -0.003062634 -0.008949536
     0.114309917  7.069572756 -0.026228752    -0.000897950  0.141433879 -0.008599295
     0.532689043  0.667529078 10.923325509    -0.000169519  0.000342342  0.091534558
  length of vectors
     5.338550334  7.070545500 10.956659749     0.187595760  0.141697905  0.091535356

VASP's OUTCAR for polymorph S36, relaxed in r2SCAN+D3(BJ)
  FREE ENERGIE OF THE ION-ELECTRON SYSTEM (eV)
  ---------------------------------------------------
  free  energy   TOTEN  =      -253.12154517 eV
  energy  without entropy=     -253.12154517  energy(sigma->0) =     -253.12154517
 Edisp (eV)   -2.24722
  in kB      -2.57464    -2.41417    -2.40415     0.00000     0.00000     0.00943
  external pressure =       -2.46 kB  Pullay stress =        0.00 kB
 VOLUME and BASIS-vectors are now :
 -----------------------------------------------------------------------------
  energy-cutoff  :      600.00
  volume of cell :      414.39
      direct lattice vectors                 reciprocal lattice vectors
    -5.360640709  0.000000000 -0.010410018    -0.186522346  0.000000000 -0.011596337
     0.454404081  0.000000000 -7.308903916     0.000265662  0.000000000 -0.136802904
     0.000000000-10.575080425  0.000000000     0.000000000 -0.094561929  0.000000000
  length of vectors
     5.360650817  7.323015740 10.575080425     0.186882478  0.136803162  0.094561929

VASP's OUTCAR for polymorph S36, relaxed in r2SCAN+D4
  FREE ENERGIE OF THE ION-ELECTRON SYSTEM (eV)
  ---------------------------------------------------
  free  energy   TOTEN  =      -252.38231793 eV
  energy  without entropy=     -252.38231793  energy(sigma->0) =     -252.38231793
  Edisp (eV):   -1.48458
  in kB      -2.85976    -2.71377    -2.63673     0.00000     0.00000     0.02905
  external pressure =       -2.74 kB  Pullay stress =        0.00 kB
 VOLUME and BASIS-vectors are now :
 -----------------------------------------------------------------------------
  energy-cutoff  :      600.00
  volume of cell :      419.75
      direct lattice vectors                 reciprocal lattice vectors
    -5.382875750  0.000000000 -0.026113572    -0.185721143  0.000000000 -0.010958335
     0.434963175 -0.000000000 -7.371727433     0.000657898 -0.000000000 -0.135614596
    -0.000000000-10.574991503  0.000000000    -0.000000000 -0.094562724  0.000000000
  length of vectors
     5.382939092  7.384548620 10.574991503     0.186044157  0.135616192  0.094562724

VASP's OUTCAR for polymorph S36, relaxed in r2SCAN+rVV10
  FREE ENERGIE OF THE ION-ELECTRON SYSTEM (eV)
  ---------------------------------------------------
  free  energy   TOTEN  =      -245.17096251 eV
  energy  without entropy=     -245.17096251  energy(sigma->0) =     -245.17096251
  in kB      -1.42365    -1.29348    -1.62667     0.00000     0.00000    -0.11758
  external pressure =       -1.45 kB  Pullay stress =        0.00 kB
 VOLUME and BASIS-vectors are now :
 -----------------------------------------------------------------------------
  energy-cutoff  :      600.00
  volume of cell :      411.97
      direct lattice vectors                 reciprocal lattice vectors
    -5.350899526 -0.000000000  0.038234373    -0.186960637 -0.000000000 -0.010660170
     0.415662735  0.000000000 -7.289993247    -0.000980566 -0.000000000 -0.137230249
     0.000000000-10.565501056  0.000000000     0.000000000 -0.094647665  0.000000000
  length of vectors
     5.351036125  7.301833814 10.565501056     0.187264303  0.137233752  0.094647665

VASP's OUTCAR for Ag2Se, relaxed in r2SCAN+D3(BJ)
  FREE ENERGIE OF THE ION-ELECTRON SYSTEM (eV)
  ---------------------------------------------------
  free  energy   TOTEN  =      -215.71183654 eV
  energy  without entropy=     -215.71075048  energy(sigma->0) =     -215.71129351
 Edisp (eV)   -2.76756
  in kB      -7.12020    -6.92484    -7.14404     0.00000     0.00000     0.00000
  external pressure =       -7.06 kB  Pullay stress =        0.00 kB
 VOLUME and BASIS-vectors are now :
 -----------------------------------------------------------------------------
  energy-cutoff  :      600.00
  volume of cell :      234.79
      direct lattice vectors                 reciprocal lattice vectors
     4.436738657  0.000000000  0.000000000     0.225390783  0.000000000  0.000000000
     0.000000000  7.025931212  0.000000000     0.000000000  0.142329888  0.000000000
     0.000000000  0.000000000  7.531925110     0.000000000  0.000000000  0.132768181
  length of vectors
     4.436738657  7.025931212  7.531925110     0.225390783  0.142329888  0.132768181

VASP's OUTCAR for Ag2Se, relaxed in r2SCAN+D4
  FREE ENERGIE OF THE ION-ELECTRON SYSTEM (eV)
  ---------------------------------------------------
  free  energy   TOTEN  =      -215.02056414 eV
  energy  without entropy=     -215.01947024  energy(sigma->0) =     -215.02001719
  Edisp (eV):   -2.05645
  in kB      -6.20165    -6.10423    -6.10691     0.00000     0.00000     0.00000
  external pressure =       -6.14 kB  Pullay stress =        0.00 kB
 VOLUME and BASIS-vectors are now :
 -----------------------------------------------------------------------------
  energy-cutoff  :      600.00
  volume of cell :      236.75
      direct lattice vectors                 reciprocal lattice vectors
     4.436498016  0.000000000  0.000000000     0.225403008  0.000000000  0.000000000
     0.000000000  7.040451551  0.000000000     0.000000000  0.142036344  0.000000000
     0.000000000  0.000000000  7.579781759     0.000000000  0.000000000  0.131929920
  length of vectors
     4.436498016  7.040451551  7.579781759     0.225403008  0.142036344  0.131929920

VASP's OUTCAR for K2SeO4, relaxed in r2SCAN+D3(BJ)
  FREE ENERGIE OF THE ION-ELECTRON SYSTEM (eV)
  ---------------------------------------------------
  free  energy   TOTEN  =      -800.80198692 eV
  energy  without entropy=     -800.80198692  energy(sigma->0) =     -800.80198692
 Edisp (eV)   -6.70543
  in kB      -1.31346    -1.18565    -1.61154     0.00000     0.00000     0.00000
  external pressure =       -1.37 kB  Pullay stress =        0.00 kB
 VOLUME and BASIS-vectors are now :
 -----------------------------------------------------------------------------
  energy-cutoff  :      600.00
  volume of cell :     1391.81
      direct lattice vectors                 reciprocal lattice vectors
     0.000000000  0.000000000 -5.958151495    -0.000000000 -0.000000000 -0.167837290
     0.000000000-10.306908209  0.000000000    -0.000000000 -0.097022306 -0.000000000
   -22.664166079  0.000000000  0.000000000    -0.044122515 -0.000000000 -0.000000000
  length of vectors
     5.958151495 10.306908209 22.664166079     0.167837290  0.097022306  0.044122515

VASP's OUTCAR for K2SeO4, relaxed in r2SCAN+D4
  FREE ENERGIE OF THE ION-ELECTRON SYSTEM (eV)
  ---------------------------------------------------
  free  energy   TOTEN  =      -798.40112897 eV
  energy  without entropy=     -798.40112897  energy(sigma->0) =     -798.40112897
  Edisp (eV):   -4.24855
  in kB      -1.27977    -1.26541    -1.57927     0.00000     0.00000     0.00000
  external pressure =       -1.37 kB  Pullay stress =        0.00 kB
 VOLUME and BASIS-vectors are now :
 -----------------------------------------------------------------------------
  energy-cutoff  :      600.00
  volume of cell :     1406.86
      direct lattice vectors                 reciprocal lattice vectors
     0.000000000  0.000000000 -5.988474013     0.000000000  0.000000000 -0.166987449
     0.000000000-10.337863133  0.000000000     0.000000000 -0.096731789  0.000000000
   -22.725052284  0.000000000  0.000000000    -0.044004299  0.000000000  0.000000000
  length of vectors
     5.988474013 10.337863133 22.725052284     0.166987449  0.096731789  0.044004299

VASP's OUTCAR for K2SeO4, relaxed in r2SCAN+rVV10
  FREE ENERGIE OF THE ION-ELECTRON SYSTEM (eV)
  ---------------------------------------------------
  free  energy   TOTEN  =      -776.25078003 eV
  energy  without entropy=     -776.25078003  energy(sigma->0) =     -776.25078003
  in kB      -1.01533    -0.95591    -1.43428     0.00000     0.00000     0.00000
  external pressure =       -1.14 kB  Pullay stress =        0.00 kB
 VOLUME and BASIS-vectors are now :
 -----------------------------------------------------------------------------
  energy-cutoff  :      600.00
  volume of cell :     1385.18
      direct lattice vectors                 reciprocal lattice vectors
     0.000000000  0.000000000 -5.945317891    -0.000000000 -0.000000000 -0.168199585
     0.000000000-10.290417596  0.000000000    -0.000000000 -0.097177786 -0.000000000
   -22.641121201  0.000000000  0.000000000    -0.044167424 -0.000000000 -0.000000000
  length of vectors
     5.945317891 10.290417596 22.641121201     0.168199585  0.097177786  0.044167424
